# Charges and bonding: Fr5Hg, polymorph S142

Calculated with VASP (r²SCAN+rVV10 and r²SCAN).

Fr5Hg is treated as an alloy, with no charges.

Charges and bonding of Fr5Hg in polymorph S142
Structure: S142 (P1), 24 atoms
Method: Bader basins of the density in r²SCAN with rVV10, by critic2

Bader charges (e) and basin volumes (Å³), as each element's mean (± is the change with lighter settings, and at least 0.01)
Fr: +0.09 ± 0.01, volume 104.2, sites from -0.02 to +0.48
Hg: -0.46 ± 0.01, volume 41.8

Hirshfeld charges (e), as each element's mean
Fr +0.02, Hg -0.08

Least density on the line between neighbours (e/Å³), as a mean, with their mean distance and the ELF there
Hg–Hg: 0.20 at 3.08 Å, ELF 0.19
Fr–Hg: 0.06 at 3.90 Å, ELF 0.06

Range of the smooth density's electrostatic energy at the nuclei, among each element's sites (eV; not core levels: no exchange, correlation or one-centre terms)
Fr 0.65, Hg 0.01

Wall time and hardware
Rough PBE steps, only to start the orbitals (for the charges), in VASP at 600 eV, 24 atoms of S142 (P1), 14 k-points, 152 bands: 1109 s on 16 CPU cores (AMD EPYC)
r²SCAN+rVV10, self-consistent (for the charges), in VASP at 600 eV, 24 atoms of S142 (P1), 14 k-points, 152 bands: 2863 s on 16 CPU cores (AMD EPYC)
r²SCAN+rVV10, ELF of converged orbitals (for the charges), in VASP at 600 eV, 24 atoms of S142 (P1), 14 k-points, 152 bands: 46 s on 16 CPU cores (AMD EPYC)
Rough PBE steps, only to start the orbitals (for the charges' error bars), in VASP at 500 eV, 24 atoms of S142 (P1), 8 k-points, 152 bands: 212 s on 16 CPU cores (AMD EPYC)
r²SCAN, self-consistent (for the charges' error bars), in VASP at 500 eV, 24 atoms of S142 (P1), 8 k-points, 152 bands: 521 s on 16 CPU cores (AMD EPYC)
Bader basins in critic2, 24 atoms of S142 (P1), grid 80×144×648: 34.8 s with 16 CPU threads (AMD EPYC)
Hirshfeld charges in critic2, 24 atoms of S142 (P1), grid 80×144×648: 52.3 s with 16 CPU threads (AMD EPYC)
